# Thermal conductivity of the lattice: V2CrGeF20, polymorph F3

The nominal charges in V2CrGeF20 are V +5, Cr +6, Ge +4 and F -1.

Thermal conductivity of the lattice of polymorph F3, from three-phonon and isotope scattering in the learned potential (phono3py, relaxation times, with the terms between branches)
Polymorph F3 is an ensemble of orderings. The values are for ordering F3-8 (P1, 48 atoms), ordering F3-3 (P1, 48 atoms) and ordering F3-1 (P1, 48 atoms), which stand for 57%, 31% and 11% of its weight at 300 K, each for itself and for any uncalculated orderings that are assigned to it. Its values are their averages with those weights, scaled to add up to one, at every temperature, and a spread is their weighted standard deviation. Each is a periodic ordering, so disorder within a crystal isn't included.
| T (K) | Mean over directions (W/(m K)) | Share from coherence between branches | Spread among orderings |
| --- | --- | --- | --- |
| 100 | 0.580 | 34% | 0.024 |
| 200 | 0.599 | 58% | 0.076 |
| 300 | 0.654 | 70% | 0.12 |
| 600 | 0.832 | 86% | 0.24 |
| 900 | 0.998 | 92% | 0.34 |

At 300 K, in W/(m K)
| Mean | Error bar | Along a in ordering F3-8 | Along b in ordering F3-8 | Along c in ordering F3-8 | Mean with 30 nm grains |
| --- | --- | --- | --- | --- | --- |
| 0.65 | ±0.24 | 1.12 | 0.274 | 0.356 | 0.649 |

Sources of the error bar of ordering F3-8, added in quadrature
| Source | Arithmetic | Change (W/(m K)) |
| --- | --- | --- |
| Mesh, carried on to an endless one | (0.568 − 0.550)/(∛(112/36) − 1) | 0.039 |
| Range of the constants | 0.627 − 0.550 | 0.077 |

Diffusivity κ/C and effusivity √(κC) of ordering F3-8, from the mean conductivity and the harmonic heat capacity
| T (K) | κ (W/(m K)) | C (MJ/(m³ K)) | Diffusivity (mm²/s) | Effusivity (W √s/(m² K)) |
| --- | --- | --- | --- | --- |
| 100 | 0.566 | 1.14 | 0.499 | 800 |
| 300 | 0.568 | 2.23 | 0.254 | 1130 |
| 600 | 0.659 | 2.67 | 0.247 | 1330 |

The modes of ordering F3-8 at 300 K, with medians weighted by the heat carried as particles
| Median frequency (THz) | Speed (km/s) | Lifetime (ps) | Mean free path (nm) |
| --- | --- | --- | --- |
| 4.5 | 1.06 | 0.66 | 0.75 |

Anharmonicity of ordering F3-8
| T (K) | Width ÷ frequency, capped at 100%, mean by heat capacity | Heat capacity in overdamped modes | Anharmonic share of the rms force |
| --- | --- | --- | --- |
| 100 | 4.4% | 0.0% | 28% |
| 300 | 8.3% | 0.5% | 51% |
| 600 | 13.4% | 2.3% | 81% |

Limits and warnings
The bar is the mean's alone, and covers the mesh and the range of the third-order constants, but those constants weren't tested against DFT for ordering F3-8, ordering F3-3 or ordering F3-1. It doesn't cover the harmonic supercell's size, four-phonon scattering, the shift of frequencies with temperature or defects, which may matter more.
The error bar is the weighted mean of the orderings' own, which are 0.086 for ordering F3-8, 0.555 for ordering F3-3 and 0.097 for ordering F3-1.
The formula for the coherence counts beating within one layer, chain or molecular unit as flow, even where no force joins that unit to the next. So it can overstate the conductivity across weak bonds, and with it the mean, which the bar doesn't cover.
In ordering F3-8 the modes' widths at 300 K average 8% of their frequencies, counting none as over 100%, and modes wider than their frequency hold 0.5% of the heat capacity. The theory takes the widths to be small, so the value is far rougher than its bar.
In ordering F3-3 a coarser mesh changes the value at 300 K by −28%, so it isn't converged to better than that.
In ordering F3-3 a shorter range for the third-order constants changes the value by 41%, so it isn't converged in that range.
In ordering F3-3 the modes' widths at 300 K average 11% of their frequencies, counting none as over 100%, and modes wider than their frequency hold 3.1% of the heat capacity. The theory takes the widths to be small, so the value is far rougher than its bar.
In ordering F3-1 the modes' widths at 300 K average 10% of their frequencies, counting none as over 100%, and modes wider than their frequency hold 2.5% of the heat capacity. The theory takes the widths to be small, so the value is far rougher than its bar.
With the force constants interpolated between the supercell's own wave vectors, ordering F3-8 has imaginary modes down to 0.23i THz, which are left out of any sum that meets them. At q = (0, −1/2, −1/2) in the conventional cell's reciprocal axes, interpolation gives 0.17i THz, and a supercell that holds that wave vector gives 0.19i THz. So the potential has a weak instability there, and values that hang on the lowest modes are unsure.
The potential has no spins, so magnetic order, its heat capacity and its coupling to the lattice are left out.
With the force constants interpolated between the supercell's own wave vectors, ordering F3-3 has imaginary modes down to 0.40i THz, which are left out of any sum that meets them. At q = (0, 1/2, 1/2) in the conventional cell's reciprocal axes, interpolation gives 0.39i THz, and a supercell that holds that wave vector gives 0.23i THz. So the potential has a weak instability there, and values that hang on the lowest modes are unsure.
With the force constants interpolated between the supercell's own wave vectors, ordering F3-1 has imaginary modes down to 0.42i THz, which are left out of any sum that meets them. At q = (0, 1/2, 1/2) in the conventional cell's reciprocal axes, interpolation gives 0.42i THz, and a supercell that holds that wave vector gives 0.24i THz. So the potential has a weak instability there, and values that hang on the lowest modes are unsure.
In ordering F3-8 51% of the rms force at 300 K isn't harmonic, so its values at that temperature and above are rough.
In ordering F3-3 48% of the rms force at 300 K isn't harmonic, so its values at that temperature and above are rough.
In ordering F3-1 60% of the rms force at 300 K isn't harmonic, so its values at that temperature and above are rough.
No separate long-range electric term is added to the phonons, so the splitting of longitudinal from transverse optical modes is missing at Γ and rough near it.
The values are for a perfect crystal, and assume that the phase survives at each temperature.

Wall time and hardware
The test of anharmonicity, the third-order constants and phono3py's three runs, in the learned potential, for ordering F3-8 (48 atoms in the cell): 1,094 s on one H100 and 20 CPU cores, both shared with up to five other calculations.
The test of anharmonicity, the third-order constants and phono3py's three runs, in the learned potential, for ordering F3-3 (48 atoms in the cell): 1,125 s on one H100 and 20 CPU cores, both shared with up to five other calculations.
The test of anharmonicity, the third-order constants and phono3py's three runs, in the learned potential, for ordering F3-1 (48 atoms in the cell): 1,108 s on one H100 and 20 CPU cores, both shared with up to five other calculations.


These values are the first run's, whose Lorentzian lines overstate the terms between branches. Those of the later run, with no
  mesh and with damped oscillators, replace them.